# Elastic constants: TbNd2Zr3, polymorph F1 (part 1 of 2)

TbNd2Zr3 is treated as an alloy, with no charges.

## Elastic constants of TbNd2Zr3, polymorph F1

The elastic tensor says how hard the crystal is to deform in each way, and so whether it is mechanically stable, how stiff a polycrystal or a film of it would be, and how fast sound travels in it. It is found here by straining the cell a little, relaxing the atoms and reading the stress.

The values are for this polymorph's structure F1-1.

### The set-up

The calculations are in VASP, with the projector augmented-wave method, plane waves up to 600 eV and r²SCAN+rVV10. The cell has 24 atoms, and its k-mesh is 8×8×2, centred on Γ. Since it is treated as a metal, as this cell has no gap at rest in this functional without spin polarisation, the levels are filled by linear tetrahedra, without Blöchl's correction and ignoring SIGMA, and the strains are twice the usual ones. Both lessen the swing of the shear constants with the mesh. There is no spin polarisation or spin–orbit coupling. The 4f electrons of Nd are frozen in the core, as in the trivalent ion, so any moment of theirs, its coupling to strain and any change of valence are left out. The 4f electrons of Tb are frozen in the core, as in the trivalent ion, so any moment of theirs, its coupling to strain and any change of valence are left out. Every distorted cell keeps that mesh and the same Fourier grids, of which the finer is 80×80×360, so that the errors of the grids cancel between cells. VASP calculates one fixed geometry at a time, which is called a point, and a quasi-Newton optimiser outside it moves the atoms between points, with a first guess at the curvatures that it corrects as it goes. The first point of a run starts from rough orbitals in PBE.

These settings move the minimum a little, so the cell was relaxed again, from where an earlier relaxation had ended, and then the atoms alone. The points' volumes were 690.25, 704.14, 690.60, 690.60, 690.60, 690.60 and 690.60 Å³. The second is a deliberate change, which tests the stress against the energy. A soft crystal's stress depends strongly on where its atoms sit, so the limit on forces is 3 meV/Å, or 6 after eight points. VASP's input for the last of these points was:

```
ENCUT = 600
PREC = Normal
LASPH = True
GGA_COMPAT = False
LMAXMIX = 6
LREAL = False
ISIF = 2
ALGO = Normal
EDIFF = 1.2e-06
NELM = 100
NELMIN = 5
NBANDS = 156
ISMEAR = -4
SIGMA = 0.03
NGXF = 80
NGYF = 80
NGZF = 360
NGX = 36
NGY = 36
NGZ = 150
AMIX = 0.4
AMIX_MAG = 0.6
BMIX_MAG = 0.3
AMIN = 0.1
METAGGA = R2SCAN
LUSE_VDW = True
IVDW_NL = 2
BPARAM = 11.95
CPARAM = 0.0093
```

At the first point the electrons settled in these cycles, whose columns are the step, the energy in eV, its change, the change of the band energy, the number of evaluations, and the residuals of the orbitals and of the density:

```
DAV:   1    -0.725585556569E+03   -0.72559E+03   -0.19000E+02 20988   0.323E+01    0.257E+01
DAV:   2    -0.175288315318E+04   -0.10273E+04   -0.11667E+04 21944   0.680E+01    0.628E+01
DAV:   3    -0.600301060967E+03    0.11526E+04   -0.11337E+03 19448   0.833E+01    0.382E+01
DAV:   4    -0.731426920183E+03   -0.13113E+03   -0.33029E+02 20800   0.333E+01    0.433E+01
DAV:   5    -0.717405254781E+03    0.14022E+02   -0.48163E+01 25416   0.118E+01    0.407E+01
DAV:   6    -0.706268073490E+03    0.11137E+02   -0.13929E+01 22104   0.541E+00    0.374E+01
DAV:   7    -0.636714163264E+03    0.69554E+02   -0.79338E+01 23040   0.129E+01    0.206E+01
DAV:   8    -0.646403328831E+03   -0.96892E+01   -0.88220E+01 21872   0.159E+01    0.111E+01
DAV:   9    -0.647579872530E+03   -0.11765E+01   -0.36903E+01 22424   0.867E+00    0.726E+00
DAV:  10    -0.649069661930E+03   -0.14898E+01   -0.14486E+01 21120   0.674E+00    0.532E+00
DAV:  11    -0.650257496044E+03   -0.11878E+01   -0.43519E+00 21616   0.316E+00    0.571E+00
DAV:  12    -0.649365198333E+03    0.89230E+00   -0.15512E+00 19960   0.255E+00    0.458E+00
DAV:  13    -0.648740444461E+03    0.62475E+00   -0.35855E+00 23296   0.410E+00    0.459E+00
DAV:  14    -0.648857050382E+03   -0.11661E+00   -0.79061E-01 21044   0.204E+00    0.447E+00
DAV:  15    -0.648830260842E+03    0.26790E-01   -0.89258E-02 23344   0.934E-01    0.430E+00
DAV:  16    -0.648781148556E+03    0.49112E-01   -0.38305E-02 22888   0.501E-01    0.403E+00
DAV:  17    -0.648743764245E+03    0.37384E-01   -0.22103E-01 23440   0.139E+00    0.306E+00
DAV:  18    -0.648773738509E+03   -0.29974E-01   -0.16358E-01 22328   0.975E-01    0.243E+00
DAV:  19    -0.648713272870E+03    0.60466E-01   -0.37718E-02 20320   0.695E-01    0.216E+00
DAV:  20    -0.648678270734E+03    0.35002E-01   -0.33063E-02 20848   0.435E-01    0.169E+00
DAV:  21    -0.648675058250E+03    0.32125E-02   -0.74740E-03 22376   0.219E-01    0.159E+00
DAV:  22    -0.648674559902E+03    0.49835E-03   -0.96796E-04 22624   0.808E-02    0.160E+00
DAV:  23    -0.648675939054E+03   -0.13792E-02   -0.10857E-03 22256   0.110E-01    0.152E+00
DAV:  24    -0.648650006701E+03    0.25932E-01   -0.17081E-02 22904   0.315E-01    0.974E-01
DAV:  25    -0.648645621935E+03    0.43848E-02   -0.74777E-03 21688   0.167E-01    0.882E-01
DAV:  26    -0.648646451944E+03   -0.83001E-03   -0.86730E-04 23560   0.688E-02    0.850E-01
DAV:  27    -0.648644628448E+03    0.18235E-02   -0.45243E-04 21520   0.336E-02    0.816E-01
DAV:  28    -0.648644021562E+03    0.60689E-03   -0.26749E-04 21064   0.519E-02    0.767E-01
DAV:  29    -0.648638029167E+03    0.59924E-02   -0.53887E-03 20096   0.162E-01    0.485E-01
DAV:  30    -0.648638372850E+03   -0.34368E-03   -0.14534E-03 23272   0.852E-02    0.451E-01
DAV:  31    -0.648638377312E+03   -0.44617E-05   -0.25805E-04 22496   0.474E-02    0.379E-01
DAV:  32    -0.648636954191E+03    0.14231E-02   -0.13271E-03 20536   0.119E-01    0.211E-01
DAV:  33    -0.648636480802E+03    0.47339E-03   -0.83334E-04 23896   0.583E-02    0.171E-01
DAV:  34    -0.648636589222E+03   -0.10842E-03   -0.11657E-04 20992   0.217E-02    0.174E-01
DAV:  35    -0.648636628451E+03   -0.39229E-04   -0.11166E-05 17184   0.834E-03    0.178E-01
DAV:  36    -0.648636627093E+03    0.13578E-05   -0.10364E-06 11456   0.333E-03    0.176E-01
DAV:  37    -0.648636003251E+03    0.62384E-03   -0.98549E-04 24056   0.778E-02    0.878E-02
DAV:  38    -0.648635950349E+03    0.52902E-04   -0.35686E-04 21112   0.457E-02    0.729E-02
DAV:  39    -0.648635965970E+03   -0.15621E-04   -0.58121E-05 20872   0.185E-02    0.666E-02
DAV:  40    -0.648635938330E+03    0.27640E-04   -0.63636E-05 22256   0.230E-02    0.506E-02
DAV:  41    -0.648635939663E+03   -0.13330E-05   -0.31701E-05 21136   0.141E-02    0.464E-02
DAV:  42    -0.648635931822E+03    0.78414E-05   -0.14769E-05 16576   0.113E-02    0.395E-02
DAV:  43    -0.648635929572E+03    0.22501E-05   -0.20242E-05 21912   0.108E-02    0.289E-02
DAV:  44    -0.648635928835E+03    0.73632E-06   -0.10822E-05 17544   0.105E-02
```

For each point the next listing has VASP's last cycle, its energy in eV and its stress, and then the largest force. The stress is in kbar, in the order xx, yy, zz, xy, yz, zx, and is positive in compression. Below, stresses are multiplied by −0.1, to be in GPa and positive in tension, and are put in the order xx, yy, zz, yz, xz, xy.

```
point 1
DAV:  44    -0.648635928835E+03    0.73632E-06   -0.10822E-05 17544   0.105E-02
   1 F= -.64863593E+03 E0= -.64863593E+03  d E =0.000000E+00
  in kB      -2.77804    -2.73851    -3.40954     0.00000     0.00000     0.00000
  largest force 25.8 meV/Å
point 2
DAV:  15    -0.648597714868E+03   -0.64165E-06   -0.82217E-07 11296   0.443E-03
   1 F= -.64859771E+03 E0= -.64859771E+03  d E =0.000000E+00
  in kB     -12.01911   -12.14525   -12.50540     0.00000     0.00000     0.00000
  largest force 37.8 meV/Å
point 3
DAV:  13    -0.648637771806E+03   -0.83188E-06   -0.78723E-06 17416   0.718E-03
   1 F= -.64863777E+03 E0= -.64863777E+03  d E =0.000000E+00
  in kB      -3.37615    -3.44266    -3.34629     0.00000    -0.00000     0.00000
  largest force 9.7 meV/Å
point 4
DAV:   5    -0.648637770321E+03    0.16649E-06   -0.41020E-07 10676   0.220E-03
   1 F= -.64863777E+03 E0= -.64863777E+03  d E =0.000000E+00
  in kB      -3.35247    -3.41476    -3.31678     0.00000     0.00000     0.00000
  largest force 9.7 meV/Å
point 5
DAV:   8    -0.648637883126E+03    0.69602E-07   -0.11826E-05 15888   0.104E-02
   1 F= -.64863788E+03 E0= -.64863788E+03  d E =0.000000E+00
  in kB      -3.20327    -3.54954    -3.34347     0.00000    -0.00000     0.00000
  largest force 4.0 meV/Å
point 6
DAV:   8    -0.648637913740E+03   -0.30521E-06   -0.17238E-06 11740   0.600E-03
   1 F= -.64863791E+03 E0= -.64863791E+03  d E =0.000000E+00
  in kB      -3.25044    -3.50319    -3.33277     0.00000    -0.00000     0.00000
  largest force 0.9 meV/Å
point 7
DAV:   5    -0.648637913454E+03    0.66611E-07   -0.10636E-06 10628   0.346E-03
   1 F= -.64863791E+03 E0= -.64863791E+03  d E =0.000000E+00
  in kB      -3.23380    -3.48834    -3.31897     0.00000     0.00000     0.00000
  largest force 1.0 meV/Å
```

The last point's cell, and its atoms' positions in Å and forces in eV/Å, follow. The atoms are in the order 12 Zr, 8 Nd and 4 Tb.

```
  volume of cell :      690.60
      direct lattice vectors                 reciprocal lattice vectors
     0.000000000  0.000000000 -5.193048274    -0.000000000 -0.000000000 -0.192565127
     0.000000000 -5.511307777  0.000000000    -0.000000000 -0.181445138 -0.000000000
   -24.129547900  0.000000000  0.000000000    -0.041442965 -0.000000000 -0.000000000

 POSITION                                       TOTAL-FORCE (eV/Angst)
 -----------------------------------------------------------------------------------
    -12.87279     -3.18465     -1.29826        -0.000302      0.000087     -0.000000
    -11.25676     -2.32666     -3.89479         0.000302     -0.000087     -0.000000
     -8.11454     -0.42602     -1.29826         0.000854      0.000473      0.000000
    -14.50397     -0.44940     -1.29826        -0.000107      0.000612      0.000000
    -16.01501     -5.08529     -3.89479        -0.000854     -0.000473     -0.000000
     -9.62557     -5.06190     -3.89479         0.000107     -0.000612     -0.000000
    -12.87279     -5.08231     -3.89479        -0.000302     -0.000087      0.000000
    -11.25676     -0.42899     -1.29826         0.000302      0.000087      0.000000
     -8.11454     -2.32963     -3.89479         0.000854     -0.000473     -0.000000
    -14.50397     -2.30625     -3.89479        -0.000107     -0.000612      0.000000
    -16.01501     -3.18167     -1.29826        -0.000854      0.000473      0.000000
     -9.62557     -3.20506     -1.29826         0.000107      0.000612     -0.000000
     -1.26358     -0.01945     -3.89479         0.000431     -0.000056      0.000000
     -3.69562     -2.73478     -3.89479         0.000379      0.000245      0.000000
    -22.86597     -2.77511     -3.89479        -0.000431     -0.000056      0.000000
    -20.43393     -2.77653     -1.29826        -0.000379     -0.000245     -0.000000
     -1.26358     -2.73620     -1.29826         0.000431      0.000056      0.000000
     -3.69562     -0.02088     -1.29826         0.000379     -0.000245      0.000000
    -22.86597     -5.49185     -1.29826        -0.000431      0.000056      0.000000
    -20.43393     -5.49043     -3.89479        -0.000379      0.000245      0.000000
     -6.19098     -5.35549     -3.89479         0.000384      0.000294     -0.000000
    -17.93857     -2.59983     -3.89479        -0.000384      0.000294     -0.000000
     -6.19098     -2.91147     -1.29826         0.000384     -0.000294     -0.000000
    -17.93857     -0.15582     -1.29826        -0.000384     -0.000294     -0.000000
 -----------------------------------------------------------------------------------
    total drift:                               -0.000000     -0.000000      0.000000
```

This is the unstrained structure of polymorph F1. Reduced by its symmetry, with the conventional cell in Å and degrees and one atom of each site, it is:

```
Pbcm; a 24.130, b 5.511, c 5.193, α 90.0, β 90.0, γ 90.0
Tb 4d 0.743 0.528 0.250
Nd 4d 0.948 0.496 0.250
Nd 4d 0.847 0.004 0.250
Zr 4d 0.467 0.922 0.750
Zr 4d 0.664 0.423 0.750
Zr 4d 0.399 0.418 0.750
Tb has 11 neighbours at 3.14–3.82 Å; Nd has 12 neighbours at 3.56–3.82 Å; Zr has 11 or 12 neighbours at 3.12–3.59 Å.
```

Tensors and directions refer to the frame that has x along a, y along b and z along c. In it the conventional cell's vectors, in Å, are:

```
a = 24.1295 0.0000 0.0000
b = 0.0000 5.5113 0.0000
c = 0.0000 0.0000 5.1930
```

### The strained cells

Hooke's law in Voigt's notation is σ = C ε, where the indices 1 to 6 stand for xx, yy, zz, yz, xz and xy, and a shear is the engineering strain, twice the tensor's entry. The symmetry of this cell leaves 9 independent constants. Each strain gives six stresses, and 3 strains fix them all. Each is taken with both signs, and half the difference of the two stresses is used, which cancels the stress at rest and the term of second order. In each run the first point has the atoms carried along by the strain, and the later ones relax them at a fixed cell. The last geometry is calculated again, from its own orbitals, since the stress settles later than the energy. The forces' change between such repeats is their noise, and can take them a little over the limit.

Strain 1 is ε₁ = 2%, ε₄ = 3%.

```
point 1
DAV:  27    -0.648516442592E+03    0.79921E-06   -0.22849E-06 17032   0.625E-03
   1 F= -.64851644E+03 E0= -.64851644E+03  d E =0.000000E+00
  in kB     -20.38115   -10.47235   -11.89818     0.00000    -7.63360     0.00000
  largest force 113.1 meV/Å
point 2
DAV:  15    -0.648545061518E+03   -0.63353E-06   -0.15172E-06 15568   0.517E-03
   1 F= -.64854506E+03 E0= -.64854506E+03  d E =0.000000E+00
  in kB     -12.60003   -10.09774    -9.37390     0.00000    -6.78217     0.00000
  largest force 50.8 meV/Å
point 3
DAV:  11    -0.648547291571E+03   -0.68649E-06   -0.10997E-05 26696   0.995E-03
   1 F= -.64854729E+03 E0= -.64854729E+03  d E =0.000000E+00
  in kB     -14.16356   -10.14813    -9.75978     0.00000    -6.92135     0.00000
  largest force 9.8 meV/Å
point 4
DAV:   9    -0.648547373960E+03   -0.56278E-06   -0.59929E-06 21104   0.867E-03
   1 F= -.64854737E+03 E0= -.64854737E+03  d E =0.000000E+00
  in kB     -14.01488   -10.09824    -9.73858     0.00000    -6.91464     0.00000
  largest force 6.5 meV/Å
point 5
DAV:  14    -0.648547386601E+03   -0.21144E-07   -0.47555E-08 12432   0.904E-04
   1 F= -.64854739E+03 E0= -.64854739E+03  d E =0.000000E+00
  in kB     -13.99076   -10.15121    -9.74466     0.00000    -6.90427     0.00000
  largest force 2.2 meV/Å
point 6
DAV:  14    -0.648547386595E+03   -0.18190E-09   -0.19222E-08 12568   0.397E-04
   1 F= -.64854739E+03 E0= -.64854739E+03  d E =0.000000E+00
  in kB     -13.98908   -10.15052    -9.74393     0.00000    -6.90430     0.00000
  largest force 1.8 meV/Å
```

The last point's cell, positions and forces are:

```
  volume of cell :      704.25
      direct lattice vectors                 reciprocal lattice vectors
    -0.000000000 -0.077895700 -5.193048300     0.000000000  0.002889126 -0.192608463
    -0.000000000 -5.511307800 -0.082669600     0.000000000 -0.181485972  0.002722289
   -24.612138900  0.000000000  0.000000000    -0.040630357  0.000000000  0.000000000

 POSITION                                       TOTAL-FORCE (eV/Angst)
 -----------------------------------------------------------------------------------
    -13.12055     -3.19627     -1.33879         0.000446     -0.001740      0.000075
    -11.49159     -2.39293     -3.93693        -0.000446      0.001740     -0.000075
     -8.33239     -0.43305     -1.28272         0.001252     -0.001144      0.000348
    -14.75931     -0.46320     -1.31366        -0.000792      0.000066      0.000031
    -16.27975     -5.15615     -3.99300        -0.001252      0.001144     -0.000348
     -9.85283     -5.12600     -3.96206         0.000792     -0.000066     -0.000031
    -13.12055     -5.14859     -3.97826         0.000446      0.001740     -0.000075
    -11.49159     -0.44062     -1.29746        -0.000446     -0.001740      0.000075
     -8.33239     -2.40050     -3.95167         0.001252      0.001144     -0.000348
    -14.75931     -2.37035     -3.92072        -0.000792     -0.000066     -0.000031
    -16.27975     -3.18871     -1.32405        -0.001252     -0.001144      0.000348
     -9.85283     -3.21886     -1.35499         0.000792      0.000066      0.000031
     -1.30083     -0.07125     -3.89549         0.000082      0.000139      0.000095
     -3.79001     -2.80274     -3.93799         0.000449     -0.000465      0.000014
    -23.31131     -2.82690     -3.93682        -0.000082      0.000139      0.000095
    -20.82213     -2.78647     -1.33773        -0.000449      0.000465     -0.000014
     -1.30083     -2.76230     -1.33889         0.000082     -0.000139     -0.000095
     -3.79001     -0.03081     -1.29639         0.000449      0.000465     -0.000014
    -23.31131     -5.51796     -1.38023        -0.000082     -0.000139     -0.000095
    -20.82213     -5.55839     -3.97933        -0.000449     -0.000465      0.000014
     -6.36837     -5.43827     -3.96981        -0.000815      0.000739      0.000040
    -18.24377     -2.68262     -3.92847         0.000815      0.000739      0.000040
     -6.36837     -2.90658     -1.34724        -0.000815     -0.000739     -0.000040
    -18.24377     -0.15093     -1.30591         0.000815     -0.000739     -0.000040
 -----------------------------------------------------------------------------------
    total drift:                                0.000000     -0.000000     -0.000000
```

Strain 1 reversed is ε₁ = −2%, ε₄ = −3%.

```
point 1
DAV:  28    -0.648513943071E+03   -0.24799E-05   -0.27535E-05 19272   0.237E-02
   1 F= -.64851394E+03 E0= -.64851394E+03  d E =0.000000E+00
  in kB      15.17933     4.82065     6.49800     0.00000     7.16619     0.00000
  largest force 122.3 meV/Å
point 2
DAV:  23    -0.648513963009E+03   -0.63188E-06   -0.27896E-06 19160   0.471E-03
   1 F= -.64851396E+03 E0= -.64851396E+03  d E =0.000000E+00
  in kB      14.84829     4.56912     6.24137     0.00000     7.17341     0.00000
  largest force 119.6 meV/Å
point 3
DAV:  15    -0.648542872882E+03   -0.24407E-06   -0.49183E-07 15230   0.329E-03
   1 F= -.64854287E+03 E0= -.64854287E+03  d E =0.000000E+00
  in kB       8.24017     4.16380     3.98299     0.00000     7.20372     0.00000
  largest force 30.2 meV/Å
point 4
DAV:  11    -0.648543419603E+03   -0.22017E-06   -0.18610E-06 17080   0.678E-03
   1 F= -.64854342E+03 E0= -.64854342E+03  d E =0.000000E+00
  in kB       8.46347     3.62408     3.88779     0.00000     7.09067     0.00000
  largest force 12.2 meV/Å
point 5
DAV:   9    -0.648543610348E+03    0.54453E-06   -0.68956E-06 22530   0.880E-03
   1 F= -.64854361E+03 E0= -.64854361E+03  d E =0.000000E+00
  in kB       8.43877     3.86677     3.95044     0.00000     7.13982     0.00000
  largest force 5.7 meV/Å
point 6
DAV:  14    -0.648543627031E+03   -0.40443E-07   -0.52428E-08 12900   0.907E-04
   1 F= -.64854363E+03 E0= -.64854363E+03  d E =0.000000E+00
  in kB       8.40180     3.84590     3.95491     0.00000     7.12924     0.00000
  largest force 2.4 meV/Å
point 7
DAV:  14    -0.648543627072E+03   -0.72760E-08   -0.13003E-08 12810   0.353E-04
   1 F= -.64854363E+03 E0= -.64854363E+03  d E =0.000000E+00
  in kB       8.40257     3.84560     3.95590     0.00000     7.12916     0.00000
  largest force 2.0 meV/Å
```

The last point's cell, positions and forces are:

```
  volume of cell :      676.64
      direct lattice vectors                 reciprocal lattice vectors
     0.000000000  0.077895700 -5.193048300    -0.000000000 -0.002889126 -0.192608463
    -0.000000000 -5.511307800  0.082669600    -0.000000000 -0.181485972 -0.002722289
   -23.646956900  0.000000000  0.000000000    -0.042288739  0.000000000  0.000000000

 POSITION                                       TOTAL-FORCE (eV/Angst)
 -----------------------------------------------------------------------------------
    -12.62686     -3.16491     -1.25719        -0.000245     -0.001331     -0.000170
    -11.02009     -2.26850     -3.85319         0.000245      0.001331      0.000170
     -7.89521     -0.40826     -1.30700         0.000108      0.000055      0.000538
    -14.24700     -0.42797     -1.28419        -0.000064     -0.001983     -0.000043
    -15.75175     -5.02515     -3.80338        -0.000108     -0.000055     -0.000538
     -9.39996     -5.00544     -3.82619         0.000064      0.001983      0.000043
    -12.62686     -5.02416     -3.81186        -0.000245      0.001331      0.000170
    -11.02009     -0.40926     -1.29852         0.000245     -0.001331     -0.000170
     -7.89521     -2.26950     -3.84471         0.000108     -0.000055     -0.000538
    -14.24700     -2.24979     -3.86753        -0.000064      0.001983      0.000043
    -15.75175     -3.16391     -1.26567        -0.000108      0.000055      0.000538
     -9.39996     -3.18362     -1.24285         0.000064     -0.001983     -0.000043
     -1.22658      0.03257     -3.89313         0.000025     -0.000597      0.000008
     -3.60065     -2.66440     -3.85429        -0.000169      0.000664     -0.000104
    -22.42038     -2.72309     -3.85179        -0.000025     -0.000597      0.000008
    -20.04631     -2.76901     -1.25608         0.000169     -0.000664      0.000104
     -1.22658     -2.71032     -1.25858         0.000025      0.000597     -0.000008
     -3.60065     -0.01335     -1.29742        -0.000169     -0.000664      0.000104
    -22.42038     -5.46598     -1.21725        -0.000025      0.000597     -0.000008
    -20.04631     -5.42006     -3.81296         0.000169      0.000664     -0.000104
     -6.01130     -5.27628     -3.81932         0.000169     -0.000785     -0.000241
    -17.63565     -2.52063     -3.86066        -0.000169     -0.000785     -0.000241
     -6.01130     -2.91278     -1.24972         0.000169      0.000785      0.000241
    -17.63565     -0.15713     -1.29105        -0.000169      0.000785      0.000241
 -----------------------------------------------------------------------------------
    total drift:                               -0.000000     -0.000000     -0.000000
```

Strain 2 is ε₂ = 2%, ε₅ = 3%.

```
point 1
DAV:  86    -0.648497359321E+03    0.32114E-06   -0.86370E-07 10064   0.367E-03
   1 F= -.64849736E+03 E0= -.64849736E+03  d E =0.000000E+00
  in kB     -10.44329   -22.96472   -10.65878     0.00000     0.00000    -8.31916
  largest force 81.1 meV/Å
point 2
DAV:  15    -0.648508925904E+03    0.43992E-06   -0.44681E-07 10704   0.407E-03
   1 F= -.64850893E+03 E0= -.64850893E+03  d E =0.000000E+00
  in kB     -10.45007   -20.78863    -9.87235     0.00000     0.00000    -7.38506
  largest force 31.3 meV/Å
point 3
DAV:  29    -0.648508923127E+03    0.23106E-06   -0.90412E-06 16704   0.625E-03
   1 F= -.64850892E+03 E0= -.64850892E+03  d E =0.000000E+00
  in kB     -10.34136   -20.72091    -9.78618     0.00000     0.00000    -7.38377
  largest force 30.6 meV/Å
point 4
DAV:  11    -0.648509602332E+03   -0.56460E-06   -0.11236E-05 18304   0.104E-02
   1 F= -.64850960E+03 E0= -.64850960E+03  d E =0.000000E+00
  in kB      -9.90287   -21.67336    -9.96901     0.00000     0.00000    -7.42826
  largest force 26.4 meV/Å
point 5
DAV:  10    -0.648510311771E+03    0.13897E-07   -0.73209E-06 16560   0.102E-02
   1 F= -.64851031E+03 E0= -.64851031E+03  d E =0.000000E+00
  in kB     -10.18615   -21.32743   -10.00037     0.00000     0.00000    -7.43244
  largest force 4.3 meV/Å
point 6
DAV:  14    -0.648510310471E+03    0.11660E-07   -0.62569E-08  9496   0.105E-03
   1 F= -.64851031E+03 E0= -.64851031E+03  d E =0.000000E+00
  in kB     -10.19615   -21.35600    -9.98135     0.00000     0.00000    -7.43416
  largest force 3.0 meV/Å
point 7
DAV:  14    -0.648510310502E+03   -0.85493E-09   -0.84612E-09  8736   0.275E-04
   1 F= -.64851031E+03 E0= -.64851031E+03  d E =0.000000E+00
  in kB     -10.19653   -21.35722    -9.98196     0.00000     0.00000    -7.43410
  largest force 2.6 meV/Å
```

The last point's cell, positions and forces are:

```
  volume of cell :      704.25
      direct lattice vectors                 reciprocal lattice vectors
    -0.077895700  0.000000000 -5.193048300     0.002889127  0.000000000 -0.192608463
     0.000000000 -5.621534000  0.000000000     0.000000000 -0.177887388  0.000000000
   -24.129547900  0.000000000 -0.361943200    -0.041452291  0.000000000  0.000621784

 POSITION                                       TOTAL-FORCE (eV/Angst)
 -----------------------------------------------------------------------------------
    -12.89180     -3.26221     -1.48260        -0.000074     -0.002309     -0.000235
    -11.31564     -2.35932     -4.07239         0.000074      0.002309      0.000235
     -8.14329     -0.45319     -1.45423        -0.000760     -0.000370      0.000361
    -14.52025     -0.47234     -1.49436        -0.000152     -0.002577     -0.000188
    -16.06415     -5.16834     -4.10076         0.000760      0.000370     -0.000361
     -9.68719     -5.14919     -4.06063         0.000152      0.002577      0.000188
    -12.93075     -5.17009     -4.07912        -0.000074      0.002309     -0.000235
    -11.27669     -0.45144     -1.47587         0.000074     -0.002309      0.000235
     -8.18224     -2.35758     -4.05075        -0.000760      0.000370      0.000361
    -14.55920     -2.33843     -4.09088        -0.000152      0.002577     -0.000188
    -16.02521     -3.26396     -1.50424         0.000760     -0.000370     -0.000361
     -9.64824     -3.28311     -1.46411         0.000152     -0.002577      0.000188
     -1.32597     -0.02187     -3.93546         0.000373     -0.000014      0.000005
     -3.76622     -2.78736     -3.98592        -0.000461      0.000816     -0.000095
    -22.92042     -2.83264     -4.21606        -0.000373     -0.000014     -0.000005
    -20.44122     -2.83417     -1.56907         0.000461     -0.000816      0.000095
     -1.28703     -2.78890     -1.33894         0.000373      0.000014      0.000005
     -3.72727     -0.02341     -1.38940        -0.000461     -0.000816     -0.000095
    -22.88147     -5.59966     -1.61953        -0.000373      0.000014     -0.000005
    -20.48017     -5.59813     -4.16559         0.000461      0.000816      0.000095
     -6.27017     -5.44882     -4.04336         0.000590     -0.000834      0.000120
    -17.97622     -2.63805     -4.10815        -0.000590     -0.000834     -0.000120
     -6.23122     -2.98348     -1.44684         0.000590      0.000834      0.000120
    -17.93727     -0.17271     -1.51163        -0.000590      0.000834     -0.000120
 -----------------------------------------------------------------------------------
    total drift:                               -0.000000      0.000000     -0.000000
```

Strain 2 reversed is ε₂ = −2%, ε₅ = −3%.

```
point 1
DAV:  78    -0.648494367318E+03   -0.31293E-06   -0.58115E-06 15480   0.651E-03
   1 F= -.64849437E+03 E0= -.64849437E+03  d E =0.000000E+00
  in kB       4.62873    17.62715     4.86842     0.00000     0.00000     8.66649
  largest force 77.4 meV/Å
point 2
DAV:  78    -0.648494367409E+03   -0.24565E-06   -0.62127E-06 15832   0.663E-03
   1 F= -.64849437E+03 E0= -.64849437E+03  d E =0.000000E+00
  in kB       4.62214    17.62205     4.86279     0.00000     0.00000     8.66656
  largest force 77.3 meV/Å
point 3
DAV:  14    -0.648504466477E+03   -0.10248E-05   -0.22334E-06 11704   0.581E-03
   1 F= -.64850447E+03 E0= -.64850447E+03  d E =0.000000E+00
  in kB       4.22923    15.63815     3.84328     0.00000     0.00000     7.89274
  largest force 34.9 meV/Å
point 4
DAV:  13    -0.648505959170E+03    0.36590E-06   -0.76414E-07 10672   0.522E-03
   1 F= -.64850596E+03 E0= -.64850596E+03  d E =0.000000E+00
  in kB       3.85802    16.16041     3.88015     0.00000     0.00000     7.89028
  largest force 10.7 meV/Å
point 5
DAV:  10    -0.648506080845E+03   -0.22712E-06   -0.28643E-06 13392   0.662E-03
   1 F= -.64850608E+03 E0= -.64850608E+03  d E =0.000000E+00
  in kB       3.99060    16.12275     3.93413     0.00000     0.00000     7.97164
  largest force 1.5 meV/Å
point 6
DAV:  14    -0.648506080990E+03    0.40782E-08   -0.23626E-08  9408   0.419E-04
   1 F= -.64850608E+03 E0= -.64850608E+03  d E =0.000000E+00
  in kB       3.97904    16.10967     3.91834     0.00000     0.00000     7.97283
  largest force 1.4 meV/Å
```
